# A search for the whole electrode reaction for F1-1: BaSrHgPbO4

Its self-consistent runs, the preliminary ones and those for corrections included. Energies and band edges depend on the cutoff and k-points, and different programs and functionals share no zero
| Program | Functional | Cutoff (eV) | Cell | Å³/atom | k-points | Energy (eV) | Pressure (GPa) | Largest force (eV/Å) |
| --- | --- | --- | --- | --- | --- | --- | --- | --- |
| VASP | r2scan+rvv10 (spin) | 500 | Ba2Pb1O4 | 17.839 | 9 | −149.28579 |  | 0.1005 |
| VASP | r2scan+rvv10 | 600 | Ba2Pb1O4 | 17.578 | 8 | −149.29722 | 0.024 | 0.0117 |
| VASP | r2scan+rvv10 | 600 | Ba2Pb1O4 | 17.578 | 20 | −149.29986 | 0.033 | 0.0141 |
| VASP | r2scan+rvv10 (spin) | 500 | Sr4Pb2O8 | 15.705 | 12 | −268.10270 |  | 0.0444 |
| VASP | r2scan+rvv10 | 600 | Sr4Pb2O8 | 15.523 | 8 | −268.10927 | −0.017 | 0.0039 |
| VASP | r2scan+rvv10 | 600 | Sr4Pb2O8 | 15.523 | 30 | −268.11387 | 0.020 | 0.0048 |
| VASP | r2scan+rvv10 (spin) | 500 | Li3Hg1 | 17.050 | 12 | −61.99606 |  | 0.0000 |
| VASP | r2scan+rvv10 | 600 | Li3Hg1 | 17.019 | 18 | −61.98620 | 0.031 | 0.0000 |
| VASP | r2scan+rvv10 | 600 | Li3Hg1 | 17.032 | 18 | −61.98630 | 0.006 | 0.0000 |
| VASP | r2scan+rvv10 | 600 | Li3Hg1 | 17.032 | 163 | −61.97760 | −0.168 | 0.0000 |
| VASP | r2scan+rvv10 (spin) | 500 | Li2O1 | 7.961 | 16 | −19.90133 |  | 0.0000 |
| VASP | r2scan+rvv10 | 600 | Li2O1 | 7.968 | 10 | −19.90801 | 0.002 | 0.0000 |
| VASP | r2scan+rvv10 | 600 | Li2O1 | 7.968 | 35 | −19.90823 | 0.003 | 0.0000 |
| VASP | r2scan+rvv10 (spin) | 500 | Ba4Sr4Pb4 | 42.109 | 6 | −418.91303 |  | 0.0530 |
| VASP | r2scan+rvv10 | 600 | Ba4Sr4Pb4 | 41.571 | 6 | −418.94814 | −0.014 | 0.0035 |
| VASP | r2scan+rvv10 | 600 | Ba4Sr4Pb4 | 41.571 | 16 | −418.99936 | −0.016 | 0.0118 |
| VASP | r2scan+rvv10 (spin) | 500 | Hg2Li4 | 17.205 | 18 | −115.52714 |  | 0.0634 |
| VASP | r2scan+rvv10 | 600 | Hg2Li4 | 17.057 | 22 | −115.54976 | −0.008 | 0.0171 |
| VASP | r2scan+rvv10 (spin) | 500 | Hg2Li4 | 17.057 | 50 | −115.52655 |  | 0.0077 |
| VASP | r2scan+rvv10 | 500 | Hg2Li4 | 17.057 | 50 | −115.52655 |  | 0.0080 |
| VASP | r2scan+rvv10 | 600 | Hg2Li4 | 17.057 | 92 | −115.57102 | −0.186 | 0.0318 |
| VASP | r2scan+rvv10 (spin) | 500 | Ba2Hg1Pb1 | 38.462 | 4 | −161.82610 |  | 0.0000 |
| VASP | r2scan+rvv10 | 600 | Ba2Hg1Pb1 | 37.514 | 4 | −161.84789 | 0.005 | 0.0000 |
| VASP | r2scan+rvv10 | 600 | Ba2Hg1Pb1 | 37.514 | 11 | −161.96171 | −0.172 | 0.0000 |
| VASP | r2scan+rvv10 | 600 | Ba2Hg1Pb1 | 37.514 | 10 | −161.94888 | −0.216 | 0.0000 |
| VASP | r2scan+rvv10 | 600 | Ba2Hg1Pb1 | 37.514 | 35 | −161.95892 | −0.203 | 0.0000 |
| VASP | r2scan+rvv10 (spin) | 500 | Ba2Li4Pb2 | 28.970 | 10 | −186.27024 |  | 0.0842 |
| VASP | r2scan+rvv10 | 600 | Ba2Li4Pb2 | 28.681 | 16 | −186.29138 | 0.041 | 0.0098 |
| VASP | r2scan+rvv10 | 600 | Ba2Li4Pb2 | 28.681 | 48 | −186.30079 | 0.007 | 0.0106 |
| VASP | r2scan+rvv10 (spin) | 500 | Sr3Pb1O1 | 27.576 | 6 | −128.42981 |  | 0.0000 |
| VASP | r2scan+rvv10 | 600 | Sr3Pb1O1 | 27.203 | 8 | −128.47862 | −0.016 | 0.0000 |
| VASP | r2scan+rvv10 | 600 | Sr3Pb1O1 | 27.203 | 28 | −128.50802 | −0.012 | 0.0000 |
